# Inelastic neutron scattering: Ba5MgZnFeAgBr18, polymorph S40

The nominal charges in Ba5MgZnFeAgBr18 are Ba +2, Mg +2, Zn +2, Fe +2, Ag +2 and Br -1.

Inelastic neutron scattering of polymorph S40: peaks of a powder's coherent one-phonon spectrum at 20 K, from the learned potential's phonons, averaged over Q from 2 to 10 1/Å
A peak is a bin, 0.50 meV wide, that stands over three combined standard errors above the dip between it and any higher one. The search starts after the first bin that lies wholly above 0.1 THz, and at most the ten highest are listed.
| Energy (meV) | THz | S (fm² per meV and atom) | Standard error of S over ten batches of directions |
| --- | --- | --- | --- |
| 3.8 | 0.91 | 0.4442 | ±0.0086 |
| 9.3 | 2.25 | 0.2599 | ±0.0039 |
| 10.3 | 2.49 | 0.2438 | ±0.0042 |
| 11.8 | 2.86 | 0.2072 | ±0.0022 |
| 16.3 | 3.95 | 0.0869 | ±0.0015 |
| 17.8 | 4.32 | 0.0723 | ±0.0016 |
| 22.9 | 5.53 | 0.0443 | ±0.0009 |
| 29.9 | 7.23 | 0.0529 | ±0.0010 |
| 32.4 | 7.84 | 0.0652 | ±0.0014 |
| 35.4 | 8.57 | 0.0494 | ±0.0010 |

Limits and warnings
The bars cover the sampling alone. Incoherent scattering, absorption, scattering by several phonons and the modes' widths are left out, as is which Q and E an instrument can reach.
In S40 55% of the rms force at 600 K isn't harmonic, so its values at that temperature and above are rough.
For Ag in S40 56% of the rms force isn't harmonic at 300 K, so that element's motion is rough from there.
No separate long-range electric term is added to the phonons, so the splitting of longitudinal from transverse optical modes is missing at Γ and rough near it.
The potential has no spins, and magnetic scattering is left out.

Wall time and hardware
The phonons, the pair distributions and the neutron spectra together, in the learned potential, for S40 (27 atoms in the cell): 9 s on one H100 and 20 CPU cores, both shared with up to five other calculations.
